# A search under pressure: Y3Ga5B8O24

DFT here is VASP in r²SCAN+rVV10.

P1 at 10 GPa, as DFT relaxed it:
P1; a 6.930, b 7.008, c 8.428, α 100.1, β 111.5, γ 108.5
Y 0.693 0.051 0.387
Y 0.658 0.561 0.855
Y 0.366 0.942 0.639
Ga 0.297 0.431 0.094
Ga 0.102 0.475 0.348
Ga 0.904 0.032 0.115
Ga 0.111 0.989 0.873
Ga 0.928 0.531 0.626
B 0.222 0.815 0.166
B 0.608 0.684 0.521
B 0.818 0.697 0.306
B 0.395 0.753 0.944
B 0.179 0.239 0.611
B 0.639 0.299 0.072
B 0.816 0.231 0.820
B 0.386 0.220 0.406
O 0.412 0.646 0.537
O 0.162 0.600 0.179
O 0.604 0.855 0.926
O 0.894 0.908 0.298
O 0.699 0.067 0.652
O 0.408 0.856 0.114
O 0.113 0.083 0.676
O 0.614 0.677 0.357
O 0.213 0.779 0.799
O 0.992 0.662 0.446
O 0.800 0.730 0.677
O 0.032 0.846 0.035
O 0.406 0.219 0.053
O 0.373 0.266 0.586
O 0.614 0.334 0.440
O 0.901 0.439 0.812
O 0.731 0.537 0.135
O 0.346 0.529 0.913
O 0.324 0.978 0.349
O 0.631 0.235 0.893
O 0.216 0.267 0.279
O 0.989 0.184 0.951
O 0.801 0.240 0.200
O 0.052 0.344 0.540
Y has 8 O at 2.14–2.45 Å; Ga has 5 or 6 O at 1.85–2.22 Å; B has 3 or 4 O at 1.33–1.61 Å.

VASP's OSZICAR for P1 at 10 GPa, and the stress from its OUTCAR, to which the script adds a correction for the finite basis (the Pulay stress):
       N       E                     dE             d eps       ncg     rms          rms(c)
DAV:   1    -0.420263730841E+03   -0.42026E+03   -0.81557E+00 11520   0.182E+01    0.314E+00
DAV:   2    -0.420209780143E+03    0.53951E-01   -0.90662E-01 14656   0.640E+00    0.374E+00
DAV:   3    -0.420217056512E+03   -0.72764E-02   -0.13815E-01 15936   0.180E+00    0.356E+00
DAV:   4    -0.420222430923E+03   -0.53744E-02   -0.35030E-02 16904   0.183E+00    0.241E+00
DAV:   5    -0.420209454016E+03    0.12977E-01   -0.33735E-02 14632   0.878E-01    0.102E+00
DAV:   6    -0.420210403811E+03   -0.94979E-03   -0.10646E-02 16688   0.975E-01    0.469E-01
DAV:   7    -0.420210631474E+03   -0.22766E-03   -0.19095E-03 15040   0.213E-01    0.533E-01
DAV:   8    -0.420210651194E+03   -0.19720E-04   -0.25973E-04 18360   0.913E-02    0.593E-01
DAV:   9    -0.420210680427E+03   -0.29233E-04   -0.51648E-04 15424   0.364E-01    0.662E-01
DAV:  10    -0.420210644841E+03    0.35586E-04   -0.82512E-04 16568   0.361E-01    0.584E-01
DAV:  11    -0.420210433277E+03    0.21156E-03   -0.14242E-04 12360   0.122E-01    0.492E-01
DAV:  12    -0.420210156377E+03    0.27690E-03   -0.51325E-05 10648   0.791E-02    0.356E-01
DAV:  13    -0.420209919589E+03    0.23679E-03   -0.60598E-05 11256   0.663E-02    0.264E-01
DAV:  14    -0.420209942296E+03   -0.22707E-04   -0.16285E-05  8760   0.266E-02    0.279E-01
DAV:  15    -0.420209849191E+03    0.93105E-04   -0.88424E-06  8512   0.301E-02    0.235E-01
DAV:  16    -0.420209653048E+03    0.19614E-03   -0.19664E-05  9008   0.453E-02    0.145E-01
DAV:  17    -0.420209473494E+03    0.17955E-03   -0.29075E-05  9160   0.540E-02    0.675E-02
DAV:  18    -0.420209480154E+03   -0.66603E-05   -0.16119E-05  8560   0.289E-02
   1 F= -.42020948E+03 E0= -.42020948E+03  d E =-.237515E-11
  in kB      95.77958    95.35663    95.15193    -0.18189    -0.02132    -0.21911
  external pressure =       95.43 kB  Pullay stress =        0.00 kB

P2 at 10 GPa, as DFT relaxed it:
P1; a 6.866, b 7.062, c 8.478, α 101.2, β 111.3, γ 107.8
Y 0.315 0.470 0.084
Y 0.679 0.571 0.857
Y 0.350 0.947 0.597
Ga 0.800 0.034 0.469
Ga 0.103 0.479 0.354
Ga 0.914 0.047 0.125
Ga 0.101 0.991 0.862
Ga 0.945 0.536 0.634
B 0.240 0.845 0.176
B 0.607 0.636 0.517
B 0.813 0.701 0.307
B 0.420 0.825 0.945
B 0.214 0.292 0.657
B 0.632 0.287 0.060
B 0.821 0.237 0.822
B 0.391 0.244 0.408
O 0.417 0.647 0.544
O 0.162 0.651 0.212
O 0.620 0.863 0.935
O 0.903 0.918 0.305
O 0.703 0.089 0.642
O 0.404 0.819 0.099
O 0.100 0.078 0.661
O 0.637 0.723 0.378
O 0.234 0.797 0.790
O 0.985 0.663 0.444
O 0.816 0.738 0.689
O 0.050 0.868 0.042
O 0.407 0.189 0.037
O 0.374 0.272 0.582
O 0.608 0.417 0.457
O 0.941 0.450 0.831
O 0.694 0.541 0.130
O 0.328 0.453 0.824
O 0.381 0.030 0.344
O 0.635 0.239 0.880
O 0.213 0.277 0.276
O 0.978 0.175 0.944
O 0.807 0.256 0.190
O 0.020 0.325 0.526
Y has 8 or 9 O at 2.18–2.62 Å; Ga has 5 or 6 O at 1.84–2.11 Å; B has 3 or 4 O at 1.35–1.64 Å.

VASP's OSZICAR for P2 at 10 GPa, and the stress from its OUTCAR, to which the script adds a correction for the finite basis (the Pulay stress):
       N       E                     dE             d eps       ncg     rms          rms(c)
DAV:   1    -0.420177606707E+03   -0.42018E+03   -0.80766E+00 11800   0.173E+01    0.313E+00
DAV:   2    -0.420105954976E+03    0.71652E-01   -0.88249E-01 15248   0.622E+00    0.374E+00
DAV:   3    -0.420111539005E+03   -0.55840E-02   -0.12719E-01 15528   0.171E+00    0.350E+00
DAV:   4    -0.420117736067E+03   -0.61971E-02   -0.48498E-02 17072   0.245E+00    0.200E+00
DAV:   5    -0.420107047016E+03    0.10689E-01   -0.26809E-02 16128   0.883E-01    0.602E-01
DAV:   6    -0.420106406792E+03    0.64022E-03   -0.88968E-03 16328   0.102E+00    0.480E-01
DAV:   7    -0.420106836273E+03   -0.42948E-03   -0.17680E-03 14464   0.261E-01    0.590E-01
DAV:   8    -0.420106387430E+03    0.44884E-03   -0.89981E-04 16296   0.316E-01    0.454E-01
DAV:   9    -0.420106047282E+03    0.34015E-03   -0.46504E-04 14608   0.280E-01    0.277E-01
DAV:  10    -0.420105831083E+03    0.21620E-03   -0.19982E-04 12744   0.171E-01    0.192E-01
DAV:  11    -0.420105778524E+03    0.52559E-04   -0.11117E-04 10480   0.521E-02    0.172E-01
DAV:  12    -0.420105776843E+03    0.16809E-05   -0.14678E-05  8904   0.212E-02
   1 F= -.42010578E+03 E0= -.42010578E+03  d E =-.192784E-34
  in kB      91.39606    91.74222    91.68767    -0.04737     0.20058    -0.11398
  external pressure =       91.61 kB  Pullay stress =        0.00 kB

P3 at 10 GPa, as DFT relaxed it:
P1; a 6.920, b 6.944, c 8.409, α 102.6, β 110.7, γ 107.6
Y 0.669 0.047 0.370
Y 0.325 0.447 0.126
Y 0.685 0.550 0.888
Ga 0.101 0.477 0.380
Ga 0.904 0.026 0.126
Ga 0.298 0.927 0.609
Ga 0.104 0.972 0.872
Ga 0.901 0.523 0.628
B 0.194 0.796 0.182
B 0.627 0.787 0.582
B 0.803 0.702 0.327
B 0.379 0.728 0.926
B 0.212 0.298 0.673
B 0.619 0.259 0.070
B 0.801 0.197 0.822
B 0.383 0.235 0.434
O 0.396 0.702 0.565
O 0.103 0.593 0.195
O 0.601 0.831 0.950
O 0.885 0.901 0.304
O 0.693 0.026 0.643
O 0.371 0.781 0.108
O 0.142 0.082 0.686
O 0.621 0.714 0.398
O 0.208 0.762 0.791
O 0.976 0.669 0.462
O 0.792 0.736 0.709
O 0.037 0.845 0.050
O 0.403 0.159 0.059
O 0.391 0.306 0.612
O 0.600 0.334 0.442
O 0.895 0.405 0.811
O 0.678 0.516 0.149
O 0.321 0.473 0.857
O 0.316 0.978 0.373
O 0.616 0.201 0.887
O 0.208 0.267 0.300
O 0.972 0.156 0.953
O 0.799 0.236 0.205
O 0.032 0.334 0.546
Y has 8 O at 2.19–2.36 Å; Ga has 5 or 6 O at 1.90–2.25 Å; B has 4 O at 1.40–1.63 Å.

VASP's OSZICAR for P3 at 10 GPa, and the stress from its OUTCAR, to which the script adds a correction for the finite basis (the Pulay stress):
       N       E                     dE             d eps       ncg     rms          rms(c)
DAV:   1    -0.419676525820E+03   -0.41968E+03   -0.82929E+00 11704   0.184E+01    0.321E+00
DAV:   2    -0.419620620388E+03    0.55905E-01   -0.92590E-01 14624   0.691E+00    0.376E+00
DAV:   3    -0.419627361479E+03   -0.67411E-02   -0.15232E-01 15720   0.213E+00    0.356E+00
DAV:   4    -0.419635218953E+03   -0.78575E-02   -0.45914E-02 17216   0.277E+00    0.230E+00
DAV:   5    -0.419622891110E+03    0.12328E-01   -0.34184E-02 15416   0.984E-01    0.776E-01
DAV:   6    -0.419621736844E+03    0.11543E-02   -0.12209E-02 16272   0.146E+00    0.475E-01
DAV:   7    -0.419622162293E+03   -0.42545E-03   -0.37543E-03 13416   0.280E-01    0.515E-01
DAV:   8    -0.419622743895E+03   -0.58160E-03   -0.14437E-03 15176   0.498E-01    0.646E-01
DAV:   9    -0.419622783509E+03   -0.39614E-04   -0.66902E-03 12720   0.110E+00    0.618E-01
DAV:  10    -0.419625470965E+03   -0.26875E-02   -0.88564E-03 16688   0.103E+00    0.575E-01
DAV:  11    -0.419625179214E+03    0.29175E-03   -0.23639E-03 15128   0.319E-01    0.565E-01
DAV:  12    -0.419625478584E+03   -0.29937E-03   -0.23322E-04 10088   0.168E-01    0.584E-01
DAV:  13    -0.419625436337E+03    0.42247E-04   -0.13469E-04 10288   0.715E-02    0.580E-01
DAV:  14    -0.419624891512E+03    0.54482E-03   -0.14045E-04 10592   0.228E-01    0.556E-01
DAV:  15    -0.419624278791E+03    0.61272E-03   -0.22147E-04 11592   0.159E-01    0.518E-01
DAV:  16    -0.419623777272E+03    0.50152E-03   -0.21967E-04 11504   0.150E-01    0.473E-01
DAV:  17    -0.419623214133E+03    0.56314E-03   -0.25741E-04 10016   0.145E-01    0.420E-01
DAV:  18    -0.419623083567E+03    0.13057E-03   -0.91053E-05 11984   0.503E-02    0.408E-01
DAV:  19    -0.419623112694E+03   -0.29127E-04   -0.12409E-05  8552   0.271E-02    0.412E-01
DAV:  20    -0.419623134788E+03   -0.22094E-04   -0.47280E-06  7904   0.409E-02    0.418E-01
DAV:  21    -0.419623234185E+03   -0.99397E-04   -0.65014E-06  7632   0.374E-02    0.427E-01
DAV:  22    -0.419622869940E+03    0.36424E-03   -0.74112E-05  8208   0.119E-01    0.400E-01
DAV:  23    -0.419622821385E+03    0.48555E-04   -0.20545E-05  7808   0.272E-02    0.398E-01
DAV:  24    -0.419622648838E+03    0.17255E-03   -0.19880E-05  7744   0.498E-02    0.370E-01
DAV:  25    -0.419622494248E+03    0.15459E-03   -0.13389E-05  7448   0.510E-02    0.332E-01
DAV:  26    -0.419622196385E+03    0.29786E-03   -0.59468E-05  7944   0.115E-01    0.276E-01
DAV:  27    -0.419622032131E+03    0.16425E-03   -0.86533E-05  7472   0.647E-02    0.250E-01
DAV:  28    -0.419621933067E+03    0.99064E-04   -0.23776E-05  7456   0.373E-02    0.235E-01
DAV:  29    -0.419621426551E+03    0.50652E-03   -0.28543E-04 11032   0.198E-01    0.144E-01
DAV:  30    -0.419621023746E+03    0.40280E-03   -0.52781E-04 13712   0.224E-01    0.503E-02
DAV:  31    -0.419621013050E+03    0.10696E-04   -0.10185E-04  8912   0.478E-02
   1 F= -.41962101E+03 E0= -.41962101E+03  d E =-.289552E-43
  in kB      91.67496    91.66430    91.68936     0.00240    -0.03988    -0.04088
  external pressure =       91.68 kB  Pullay stress =        0.00 kB

Ga2O3 at 10 GPa, as DFT relaxed it:
R-3c; a 4.930, b 4.930, c 13.209, α 90.0, β 90.0, γ 120.0
Ga 12c 0.333 0.667 0.311
O 18e 0.363 0.333 0.083
Ga has 6 O at 1.90–2.05 Å.

VASP's OSZICAR for Ga2O3 at 10 GPa, and the stress from its OUTCAR, to which the script adds a correction for the finite basis (the Pulay stress):
       N       E                     dE             d eps       ncg     rms          rms(c)
DAV:   1    -0.995998752150E+02   -0.99600E+02   -0.28280E+00 10016   0.175E+01    0.338E+00
DAV:   2    -0.995940636840E+02    0.58115E-02   -0.31865E-01 11008   0.758E+00    0.309E+00
DAV:   3    -0.995976859277E+02   -0.36222E-02   -0.42042E-02 10568   0.153E+00    0.233E+00
DAV:   4    -0.995928685996E+02    0.48173E-02   -0.15521E-02 11016   0.724E-01    0.247E-01
DAV:   5    -0.995943078892E+02   -0.14393E-02   -0.34877E-03  8904   0.538E-01    0.408E-01
DAV:   6    -0.995939847482E+02    0.32314E-03   -0.21410E-04 10348   0.111E-01    0.264E-01
DAV:   7    -0.995937947070E+02    0.19004E-03   -0.26804E-04  9152   0.151E-01    0.116E-01
DAV:   8    -0.995934810975E+02    0.31361E-03   -0.37658E-05 10344   0.990E-02    0.274E-02
DAV:   9    -0.995935820746E+02   -0.10098E-03   -0.47761E-06  6584   0.179E-02    0.217E-02
DAV:  10    -0.995935459711E+02    0.36104E-04   -0.15252E-06  5924   0.107E-02    0.240E-03
DAV:  11    -0.995935414825E+02    0.44886E-05   -0.53110E-07  5572   0.711E-03    0.444E-04
DAV:  12    -0.995935430844E+02   -0.16019E-05   -0.12775E-07  5596   0.399E-03
   1 F= -.99593543E+02 E0= -.99593543E+02  d E =-.258904E-29
  in kB      91.39633    91.39633    91.15886     0.00000    -0.00000    -0.00000
  external pressure =       91.32 kB  Pullay stress =        0.00 kB

GaBO3 at 10 GPa, as DFT relaxed it:
R-3c; a 4.524, b 4.524, c 13.856, α 90.0, β 90.0, γ 120.0
Ga 6b 0.000 0.000 0.000
B 6a 0.000 0.000 0.250
O 18e 0.000 0.698 0.250
Ga has 6 O at 1.96 Å; B has 3 O at 1.37 Å.

VASP's OSZICAR for GaBO3 at 10 GPa, and the stress from its OUTCAR, to which the script adds a correction for the finite basis (the Pulay stress):
       N       E                     dE             d eps       ncg     rms          rms(c)
DAV:   1    -0.949865532514E+02   -0.94987E+02   -0.23245E+00  8272   0.186E+01    0.228E+00
DAV:   2    -0.949814433397E+02    0.51099E-02   -0.26059E-01  8736   0.774E+00    0.182E+00
DAV:   3    -0.949855332488E+02   -0.40899E-02   -0.38687E-02 10280   0.146E+00    0.158E+00
DAV:   4    -0.949834241881E+02    0.21091E-02   -0.48415E-03  8316   0.584E-01    0.192E-01
DAV:   5    -0.949840740200E+02   -0.64983E-03   -0.93272E-04  7636   0.316E-01    0.337E-01
DAV:   6    -0.949836777624E+02    0.39626E-03   -0.40818E-05  7584   0.765E-02    0.137E-01
DAV:   7    -0.949834171900E+02    0.26057E-03   -0.78516E-06  6028   0.403E-02    0.780E-03
DAV:   8    -0.949834278159E+02   -0.10626E-04   -0.28961E-06  5840   0.159E-02    0.431E-03
DAV:   9    -0.949834410188E+02   -0.13203E-04   -0.76319E-07  5628   0.106E-02    0.132E-03
DAV:  10    -0.949834402314E+02    0.78744E-06   -0.21902E-07  5592   0.544E-03
   1 F= -.94983440E+02 E0= -.94983440E+02  d E =-.532123E-14
  in kB      93.53186    93.53186    92.07082     0.00000    -0.00000    -0.00000
  external pressure =       93.04 kB  Pullay stress =        0.00 kB

Y2B4O9 at 10 GPa, as DFT relaxed it:
P-1; a 6.015, b 6.258, c 7.386, α 103.1, β 97.6, γ 102.9
Y 2i 0.451 0.907 0.714
Y 2i 0.109 0.321 0.639
B 2i 0.998 0.144 0.190
B 2i 0.378 0.643 0.351
B 2i 0.262 0.665 0.021
B 2i 0.339 0.314 0.070
O 2i 0.587 0.822 0.450
O 2i 0.766 0.262 0.785
O 2i 0.779 0.413 0.524
O 2i 0.868 0.288 0.145
O 2i 0.533 0.538 0.749
O 2i 0.782 0.578 0.040
O 2i 0.811 0.879 0.883
O 2i 0.065 0.953 0.672
O 2i 0.496 0.208 0.974
Y has 9 or 10 O at 2.21–2.57 Å; B has 3 or 4 O at 1.35–1.54 Å.

VASP's OSZICAR for Y2B4O9 at 10 GPa, and the stress from its OUTCAR, to which the script adds a correction for the finite basis (the Pulay stress):
       N       E                     dE             d eps       ncg     rms          rms(c)
DAV:   1    -0.336721476030E+03   -0.33672E+03   -0.56458E+00 11768   0.163E+01    0.301E+00
DAV:   2    -0.336623533021E+03    0.97943E-01   -0.40400E-01 12944   0.465E+00    0.132E+00
DAV:   3    -0.336620590307E+03    0.29427E-02   -0.13881E-01 13464   0.188E+00    0.892E-01
DAV:   4    -0.336620072748E+03    0.51756E-03   -0.18098E-02 13328   0.903E-01    0.422E-01
DAV:   5    -0.336620266840E+03   -0.19409E-03   -0.36851E-03 10664   0.298E-01    0.123E-01
DAV:   6    -0.336620246683E+03    0.20157E-04   -0.56772E-04 13680   0.176E-01    0.415E-02
DAV:   7    -0.336620261248E+03   -0.14565E-04   -0.73338E-05 12832   0.476E-02    0.247E-02
DAV:   8    -0.336620254315E+03    0.69328E-05   -0.17359E-05  7032   0.394E-02
   1 F= -.33662025E+03 E0= -.33662025E+03  d E =-.146118E-21
  in kB      97.98843    97.82221    97.92373    -0.07094    -0.07297     0.06828
  external pressure =       97.91 kB  Pullay stress =        0.00 kB
